# Carrier masses: TaBi6SbF40, polymorph S45

The nominal charges in TaBi6SbF40 are Ta +5, Bi +5, Sb +5 and F -1.

Band edges (VASP, r²SCAN without spin–orbit coupling; interpolated by BoltzTraP2)
| State | Share that it stands for at 300 K | k-points | Valence top (eV) | Conduction bottom (eV) | Gap (eV) | Fit's miss at held-out points (meV) |
| --- | --- | --- | --- | --- | --- | --- |
| S53 | 1.00 | 83 | −2.587 | 0.181 | 2.769 | 1.1 |
| S45 | 0.00 | 83 | −2.531 | 0.164 | 2.695 | 1.0 |

Shares
S45 has no share of its own, and was run because its static energy is the polymorph's lowest.

Effective masses at 300 K and a net doping of 10¹⁷ per cm³, in mₑ (BoltzTraP2; the conductivity mass is the harmonic mean of three perpendicular axes; k and [u v w], a lattice direction within 8°, refer to the cell that was run, which may be oblique and unlike the conventional one, and directions in round brackets are Cartesian in its frame; ± is the largest change with a tenth of the k-points left out)
| State | Carriers | Edge's character in the run that relaxed the cell | Edge at k | Valleys there, with spin | Band's width (eV) | Conductivity mass | Lightest | Heaviest | Density-of-states mass |
| --- | --- | --- | --- | --- | --- | --- | --- | --- | --- |
| S53 | holes | F p 97% | (0, 0, 0) | 2 | 0.04 | over 30 | over 30 along (0.83, 0.55, 0.02) | over 30 along (0.00, −0.04, 1.00) | flat |
| S53 | electrons | F p 55%, Bi s 35% | (0, 0, 0) | 2 | 0.43 | 1.27 ± 0.02 | 1.1 along [−1 1 0] | 1.4 along [1 1 2] | 1.2 |
| S45 | holes | F p 98% | (0, 0, 0) | 2 | 0.05 | over 30 | 26 along (0.99, 0.15, 0.00) | over 30 along (0.00, 0.00, 1.00) | flat |
| S45 | electrons | F p 56%, Bi s 35% | (0, 0, 0) | 2 | 0.53 | 1.29 ± 0.02 | 1.0 along [1 −1 0] | 1.7 along [−1 −1 2] | 1.2 |

The undoped crystal, with the gap for atoms at rest (for S53, widened by 3.91 eV, as the dielectric-dependent hybrid of r²SCAN widens it; for S45, widened by 3.93 eV, as the dielectric-dependent hybrid of r²SCAN widens it)
| State | T (K) | Gap (eV) | N_c (per cm³) | N_v (per cm³) | Carriers of each kind (per cm³) |
| --- | --- | --- | --- | --- | --- |
| S53 | 300 | 6.68 | 3.2×10¹⁹ | 3.1×10²¹ | 2.3×10⁻³⁶ |
| S53 | 600 | 6.68 | 1.0×10²⁰ | 7.6×10²¹ | 7.7×10⁻⁸ |
| S53 | 900 | 6.68 | 2.1×10²⁰ | 1.2×10²² | 310 |
| S45 | 300 | 6.62 | 3.3×10¹⁹ | 2.1×10²¹ | 6.1×10⁻³⁶ |
| S45 | 600 | 6.62 | 1.0×10²⁰ | 4.8×10²¹ | 1.1×10⁻⁷ |
| S45 | 900 | 6.62 | 2.0×10²⁰ | 8.1×10²¹ | 370 |

The doped crystal at 300 K with one time between collisions (none for a conductivity mass over 3, and no Hall factor across an axis with such a mass)
| State | Carriers | Hall factor at 10¹⁷, for a field along the lightest, middle and heaviest axes |
| --- | --- | --- |
| S53 | electrons | 1.02, 1.01, 1.01 |
| S45 | electrons | 1.03, 1.02, 1.01 |

No mobility from the Boltzmann equation
For holes in S53 and S45: The holes' conductivity mass is over 3 electron masses, so they would go only about an atomic spacing between collisions, and band transport doesn't describe them.
For electrons in S53 and S45: It would need the static permittivity and the elastic constants of each such cell from DFT.

Wall time and hardware
VASP, r²SCAN, the density and the bands at 83 k-points, with their fit; 48 atoms; 4616 s on 16 CPUs (AMD EPYC)
BoltzTraP2, four fits of the bands with their transport sums; 48 atoms; 42 s on 4 CPUs (Intel Xeon @ 2.80GHz)
BoltzTraP2, one fit with the sums for the Hall factor; 48 atoms; 38 s on 16 CPUs (AMD EPYC)
